# A search for the whole electrode reaction for F1-1: LiErAlPbBr9

Its self-consistent runs, the preliminary ones and those for corrections included. Energies and band edges depend on the cutoff and k-points, and different programs and functionals share no zero
| Program | Functional | Cutoff (eV) | Cell | Å³/atom | k-points | Energy (eV) | Pressure (GPa) | Largest force (eV/Å) |
| --- | --- | --- | --- | --- | --- | --- | --- | --- |
| VASP | r2scan+rvv10 (spin, 4f in the core) | 500 | Er2Br6 | 36.681 | 10 | −162.63798 |  | 0.2504 |
| VASP | r2scan+rvv10 (4f in the core) | 600 | Er2Br6 | 33.719 | 7 | −162.73035 | −0.065 | 0.0127 |
| VASP | r2scan+rvv10 (4f in the core) | 600 | Er2Br6 | 33.719 | 27 | −162.73119 | −0.050 | 0.0094 |
| VASP | r2scan+rvv10 (spin) | 500 | Pb4Br8 | 31.817 | 8 | −339.42451 |  | 0.0451 |
| VASP | r2scan+rvv10 | 600 | Pb4Br8 | 30.312 | 6 | −339.47095 | 0.033 | 0.0108 |
| VASP | r2scan+rvv10 | 600 | Pb4Br8 | 30.312 | 18 | −339.50761 | −0.004 | 0.0193 |
| VASP | r2scan+rvv10 (spin) | 500 | Li4Al4Br16 | 30.062 | 5 | −286.59195 |  | 0.0345 |
| VASP | r2scan+rvv10 | 600 | Li4Al4Br16 | 28.003 | 4 | −286.73910 | −0.002 | 0.0147 |
| VASP | r2scan+rvv10 | 600 | Li4Al4Br16 | 28.003 | 14 | −286.74333 | 0.012 | 0.0146 |
| VASP | r2scan+rvv10 (spin, 4f in the core) | 500 | Er2Al4 | 19.859 | 8 | −97.58051 |  | 0.0000 |
| VASP | r2scan+rvv10 (4f in the core) | 600 | Er2Al4 | 19.542 | 8 | −97.58873 | −0.008 | 0.0000 |
| VASP | r2scan+rvv10 (spin, 4f in the core) | 500 | Er2Al4 | 19.542 | 16 | −97.50918 |  | 0.0000 |
| VASP | r2scan+rvv10 (4f in the core) | 500 | Er2Al4 | 19.542 | 16 | −97.50919 |  | 0.0000 |
| VASP | r2scan+rvv10 (4f in the core) | 600 | Er2Al4 | 19.542 | 20 | −97.49288 | −0.242 | 0.0000 |
| VASP | r2scan+rvv10 (spin) | 500 | Li1Br1 | 20.878 | 10 | −20.60768 |  | 0.0000 |
| VASP | r2scan+rvv10 | 600 | Li1Br1 | 20.242 | 8 | −20.60864 | 0.021 | 0.0000 |
| VASP | r2scan+rvv10 | 600 | Li1Br1 | 20.242 | 29 | −20.61835 | −0.082 | 0.0000 |
| VASP | r2scan+rvv10 (spin) | 500 | Li30Pb8 | 19.322 | 3 | −579.78256 |  | 0.0607 |
| VASP | r2scan+rvv10 | 600 | Li30Pb8 | 19.120 | 4 | −580.10909 | 0.016 | 0.0137 |
| VASP | r2scan+rvv10 | 600 | Li30Pb8 | 19.120 | 8 | −580.08056 | −0.078 | 0.0127 |
| VASP | r2scan+rvv10 (spin, 4f in the core) | 500 | Li3Er3Pb3 | 23.802 | 9 | −285.56742 |  | 0.0618 |
| VASP | r2scan+rvv10 (4f in the core) | 600 | Li3Er3Pb3 | 23.298 | 9 | −285.64117 | 0.004 | 0.0089 |
| VASP | r2scan+rvv10 (spin, 4f in the core) | 500 | Li3Er3Pb3 | 23.298 | 20 | −285.61877 |  | 0.0078 |
| VASP | r2scan+rvv10 (4f in the core) | 500 | Li3Er3Pb3 | 23.298 | 20 | −285.61876 |  | 0.0075 |
| VASP | r2scan+rvv10 (4f in the core) | 600 | Li3Er3Pb3 | 23.298 | 35 | −285.64470 | −0.005 | 0.0025 |
